# Phonons of TcPt2 in DFT: GdTc4Pt12

Calculated with VASP (r²SCAN+rVV10) and phonopy.

## The displacements

| Run | Atom | Displacement (Å) | Energy above the undisplaced cell (meV) | Restoring force over displacement (eV/Å²) | Electronic steps |
| --- | --- | --- | --- | --- | --- |
| 1 | Tc 1 | −0.0024 −0.0169 0.0105 | 2.99 | 11.680 | 23 |
| 2 | Pt 25 | −0.0024 −0.0169 0.0105 | 3.05 | 14.751 | 24 |
| 3 | Pt 25 | 0.0024 0.0169 −0.0105 | 4.20 | 15.166 | 24 |
| 4 | Tc 1 | 0.0024 0.0169 −0.0105 | 2.99 | 11.673 | 24 |

## The run that the report quotes

```
DAV:  18    -0.308896452578E+04    0.24856E-04   -0.14297E-04 35475   0.310E-02    0.123E-01
DAV:  19    -0.308896450565E+04    0.20127E-04   -0.75402E-05 35550   0.254E-02    0.751E-02
DAV:  20    -0.308896450559E+04    0.63854E-07   -0.17817E-04 36795   0.357E-02    0.546E-02
DAV:  21    -0.308896449693E+04    0.86536E-05   -0.49281E-05 35895   0.274E-02    0.540E-02
DAV:  22    -0.308896448893E+04    0.80031E-05   -0.16987E-05 31080   0.145E-02    0.412E-02
DAV:  23    -0.308896449170E+04   -0.27752E-05   -0.35711E-06 14370   0.673E-03    0.254E-02
DAV:  24    -0.308896449363E+04   -0.19244E-05   -0.20132E-06 14100   0.546E-03
   1 F= -.30889645E+04 E0= -.30888332E+04  d E =-.262672E+00
```

```
  FREE ENERGIE OF THE ION-ELECTRON SYSTEM (eV)
  ---------------------------------------------------
  free  energy   TOTEN  =     -3088.96449363 eV

  energy  without entropy=    -3088.70182121  energy(sigma->0) =    -3088.83315742
 POSITION                                       TOTAL-FORCE (eV/Angst)
 -----------------------------------------------------------------------------------
      0.00000      0.00000      0.00000        -0.000025     -0.000366      0.001283
     -0.00000     -2.72553     -0.00000         0.000043     -0.002082     -0.005306
      0.00000     -5.45107     -0.00000        -0.000724      0.000362     -0.002318
      0.00000     -8.17661      0.00000         0.003311      0.006644     -0.004012
      1.36277     -1.36277     -5.93396         0.027911      0.026812     -0.042953
      5.45107     -8.17661      0.00000         0.001308     -0.001501     -0.002874
     -2.72553     -2.72554      0.00000         0.001099      0.001077     -0.000861
     -2.72554     -5.45107     -0.00000         0.002370      0.000521      0.001179
     -2.72553     -8.17661     -0.00000        -0.003145      0.004875     -0.003271
     -1.36277     -1.36277     -5.93396        -0.024552      0.022288     -0.035581
      2.72553     -8.17660     -0.00000        -0.001327     -0.001200     -0.000661
      4.08830     -1.36277     -5.93396         0.002056      0.002200     -0.002879
     -5.45107     -5.45107      0.00000        -0.001002     -0.000919      0.000276
     -5.45107     -8.17660     -0.00000        -0.000144     -0.001199     -0.000270
     -4.08830     -1.36277     -5.93396        -0.000268      0.000585     -0.001331
      1.36277     -4.08830     -5.93396        -0.001143     -0.001159     -0.000314
     -8.17660     -8.17661      0.00000        -0.001942      0.005208      0.001594
     -6.81384     -1.36277     -5.93396        -0.001046     -0.002122     -0.000909
     -1.36277     -4.08830     -5.93396         0.004078      0.003207      0.005747
     -1.36277     -6.81384     -5.93396         0.001910      0.006421      0.002118
     -4.08830     -4.08830     -5.93396         0.002546      0.000964      0.001296
      5.45107     -5.45107     -0.00000         0.000821      0.000069     -0.000182
      2.72554     -2.72554     -0.00000        -0.000570      0.001938     -0.000426
      2.72553     -5.45107      0.00000        -0.001006      0.000290     -0.000307
      0.00241     -2.70868     -4.05848        -0.039502     -0.269243      0.187681
     -0.00000     -5.45107     -4.04799        -0.000430      0.075702      0.055096
     -0.00000     -8.17661     -4.04799        -0.000836     -0.004814      0.052484
     -8.17661     -2.72554     -4.04799        -0.000427      0.000298      0.050912
     -8.17661     -5.45107     -4.04799        -0.000771     -0.000068      0.052321
     -2.72554     -2.72554     -4.04799         0.013395      0.002373      0.051952
     -2.72554     -5.45107     -4.04799         0.003660      0.002824      0.051212
     -2.72554     -8.17661     -4.04799         0.000093     -0.000296      0.052103
     -1.36277     -1.36277     -9.98195        -0.000290     -0.000185      0.052000
     -1.36277     -4.08830      1.88597         0.000227      0.000848      0.053104
     -5.45107     -2.72554     -4.04799        -0.000852     -0.001743      0.052276
     -5.45107     -5.45107     -4.04799         0.000126     -0.000196      0.052017
     -5.45107     -8.17661     -4.04799        -0.002118      0.001375      0.050223
      5.45107     -0.00000     -4.04799        -0.000022     -0.000585      0.052305
      5.45107     -2.72554     -4.04799        -0.002456     -0.002568      0.052400
      1.36277     -6.81384      1.88597        -0.000472     -0.000732      0.052130
      2.72553     -0.00000     -4.04799         0.004190      0.003625      0.054679
      2.72553     -2.72554     -4.04799         0.007826      0.002302      0.051814
     -1.36277     -6.81384      1.88597        -0.001612     -0.006421      0.051531
     -0.00000     -0.00000     -4.04799        -0.000527      0.076837      0.048571
     -4.08830     -6.81384      1.88597         0.000773     -0.000262      0.050791
     -4.08830     -9.53937      1.88597        -0.005587      0.001880      0.054318
      2.72553     -5.45107     -4.04799        -0.004488      0.000732      0.052352
     -6.81384     -9.53937      1.88597         0.000751      0.000088      0.049875
     -1.36277     -1.36277     -1.88597         0.001859     -0.002019     -0.052867
     -1.36277     -4.08830     -1.88597         0.012022      0.010228     -0.071252
     -1.36277     -6.81384     -1.88597         0.001155      0.001175     -0.053068
      0.00000     -0.00000     -7.81994         0.000784      0.002711     -0.054401
      0.00000     -2.72554     -7.81994         0.000312     -0.000535     -0.053213
      5.45107     -0.00000     -7.81994        -0.000027     -0.000053     -0.052864
     -4.08830     -4.08830     -1.88597         0.001020      0.000224     -0.053416
     -4.08830     -6.81384     -1.88597         0.000502      0.000083     -0.051800
     -4.08830     -9.53937     -1.88597        -0.004385      0.005519     -0.057358
     -2.72553     -2.72554     -7.81994         0.000292      0.002866     -0.051358
      2.72554     -0.00000     -7.81994         0.006239      0.006356     -0.059216
      2.72554     -2.72554     -7.81994         0.001739      0.003032     -0.052505
     -6.81384     -6.81384     -1.88597        -0.000140      0.000945     -0.050978
     -6.81384     -9.53937     -1.88597         0.000608      0.000329     -0.050676
      4.08830     -1.36277     -1.88597         0.001235     -0.000210     -0.051586
      0.00000     -5.45107     -7.81994         0.000844      0.000473     -0.049323
      0.00000     -8.17660      4.04799         0.000507      0.001266     -0.051536
      1.36277     -1.36277     -1.88597         0.000228     -0.000884     -0.049797
      6.81384     -4.08830     -1.88597         0.002004      0.001951     -0.048962
      6.81384     -6.81384     -1.88597         0.000231      0.000679     -0.052551
      4.08830     -4.08830     -1.88597         0.000616     -0.000297     -0.052695
      4.08830     -6.81384     -1.88597         0.001459      0.001716     -0.051116
      1.36277     -4.08830     -1.88597        -0.010079      0.009569     -0.068657
      1.36277     -6.81384     -1.88597        -0.000231      0.000194     -0.051990
 -----------------------------------------------------------------------------------
    total drift:                                0.000084      0.000109      0.000158
```

## Frequencies at the wave vectors that the supercell holds, in THz

(0.083, 0.417, 0.333): 1.42 3.14 3.52 3.82 4.93 4.93 4.97 5.77 6.60

(0.208, −0.458, −0.167): 2.21 3.92 4.04 4.29 5.03 5.14 5.20 6.02 6.74

(0.125, 0.125, 0.500): 2.30 2.51 2.61 3.25 3.82 4.30 5.56 5.60 6.85

(−0.167, 0.167, 0.333): 2.47 2.96 2.97 3.52 4.01 4.46 5.71 5.82 6.83

(0.292, −0.042, 0.167): 2.62 3.01 3.21 3.99 4.39 4.54 5.23 6.18 6.97

(0.500, 0.500, 0.000): 2.90 3.33 3.93 4.23 5.46 5.64 5.75 5.89 6.08

(−0.250, −0.250, 0.000): 3.20 3.53 3.72 4.12 4.44 4.78 5.60 6.32 6.85

(−0.333, 0.333, −0.333): 3.52 3.69 4.30 4.74 5.04 5.07 5.53 6.18 6.64

(−0.375, −0.375, 0.500): 3.54 3.89 4.02 4.54 5.12 5.23 5.59 5.70 6.77

Further known sources of error: the form of the fit or interpolation.
